# More states and competing phases in DFT: Ba12Zr2Ti2Si3Ge3Pb2O36

DFT here is VASP in r²SCAN+rVV10.

S2, as DFT relaxed it:
P1; a 10.034, b 10.189, c 10.237, α 60.8, β 80.7, γ 71.2
Ba 0.123 0.607 0.993
Ba 0.389 0.850 0.994
Ba 0.630 0.753 0.682
Ba 0.884 0.017 0.668
Ba 0.132 0.968 0.328
Ba 0.364 0.196 0.338
Ba 0.611 0.153 0.996
Ba 0.864 0.410 0.990
Ba 0.109 0.311 0.671
Ba 0.379 0.555 0.680
Ba 0.637 0.472 0.332
Ba 0.859 0.695 0.334
Zr 0.996 0.997 0.003
Zr 0.500 0.168 0.663
Ti 0.003 0.327 0.334
Ti 0.493 0.839 0.331
Si 0.735 0.819 0.975
Si 0.493 0.470 0.057
Si 0.763 0.346 0.689
Ge 0.237 0.950 0.682
Ge 0.005 0.688 0.623
Ge 0.257 0.217 0.982
Pb 0.747 0.083 0.333
Pb 0.250 0.582 0.333
O 0.826 0.714 0.897
O 0.619 0.963 0.843
O 0.583 0.594 0.975
O 0.847 0.896 0.999
O 0.893 0.507 0.209
O 0.640 0.772 0.129
O 0.378 0.893 0.460
O 0.126 0.088 0.527
O 0.092 0.757 0.698
O 0.351 0.065 0.667
O 0.347 0.762 0.776
O 0.117 0.953 0.835
O 0.876 0.075 0.149
O 0.604 0.307 0.179
O 0.624 0.964 0.295
O 0.870 0.205 0.367
O 0.888 0.862 0.487
O 0.618 0.089 0.517
O 0.379 0.215 0.830
O 0.151 0.408 0.889
O 0.143 0.104 0.997
O 0.414 0.415 0.975
O 0.369 0.080 0.138
O 0.117 0.273 0.206
O 0.858 0.391 0.535
O 0.605 0.660 0.456
O 0.651 0.268 0.665
O 0.906 0.557 0.696
O 0.877 0.201 0.822
O 0.669 0.451 0.766
O 0.367 0.537 0.154
O 0.102 0.783 0.169
O 0.128 0.424 0.372
O 0.370 0.743 0.291
O 0.398 0.382 0.495
O 0.142 0.620 0.516
Ba has 9 to 11 O at 2.64–3.22 Å; Zr has 6 O at 2.05–2.14 Å; Ti has 4 O at 1.76–2.00 Å; Si has 4 O at 1.60–1.67 Å; Ge has 4 O at 1.72–1.82 Å; Pb has 6 O at 2.12–2.21 Å.

The relaxation of S2 on the coarser k-mesh, printed by the script:
step   energy/eV  volume/Å³  force/(eV/Å)  pressure/GPa  cycles
   1  -968.00514     855.44        0.4438         1.734      11
   2  -968.10185    862.214        0.0942         0.155      13
   3  -968.09166    866.983        0.0892        -0.234      15
   4  -968.10538    865.101        0.0321        -0.065      16

VASP's OSZICAR for S2, on the final 3×3×3 k-mesh:
       N       E                     dE             d eps       ncg     rms          rms(c)
DAV:   1    -0.969055241069E+03   -0.96906E+03   -0.19681E+01 14790   0.233E+01    0.884E+00
DAV:   2    -0.968617291169E+03    0.43795E+00   -0.47998E+00 15525   0.199E+01    0.601E+00
DAV:   3    -0.968116869438E+03    0.50042E+00   -0.70924E-01 15375   0.653E+00    0.331E+00
DAV:   4    -0.968186813790E+03   -0.69944E-01   -0.71328E-01 15615   0.411E+00    0.217E+00
DAV:   5    -0.968109893975E+03    0.76920E-01   -0.13042E-01 15105   0.237E+00    0.805E-01
DAV:   6    -0.968106707626E+03    0.31863E-02   -0.53845E-02 15960   0.703E-01    0.393E-01
DAV:   7    -0.968106060291E+03    0.64733E-03   -0.58263E-03 15435   0.459E-01    0.181E-01
DAV:   8    -0.968106234780E+03   -0.17449E-03   -0.13146E-03 14865   0.215E-01    0.124E-01
DAV:   9    -0.968106005114E+03    0.22967E-03   -0.33811E-04 13800   0.126E-01    0.548E-02
DAV:  10    -0.968105985329E+03    0.19786E-04   -0.37349E-04 11925   0.678E-02    0.167E-02
DAV:  11    -0.968105981916E+03    0.34129E-05   -0.21128E-05  7920   0.316E-02
   1 F= -.96810598E+03 E0= -.96810598E+03  d E =-.355459E-27

S3, as DFT relaxed it:
P1; a 10.023, b 10.175, c 10.288, α 60.4, β 80.9, γ 71.3
Ba 0.874 0.402 0.991
Ba 0.609 0.154 0.996
Ba 0.379 0.557 0.681
Ba 0.111 0.314 0.667
Ba 0.863 0.700 0.336
Ba 0.635 0.469 0.339
Ba 0.386 0.853 0.993
Ba 0.135 0.600 0.991
Ba 0.885 0.017 0.670
Ba 0.631 0.755 0.680
Ba 0.362 0.202 0.330
Ba 0.135 0.975 0.325
Zr 0.000 0.998 0.001
Zr 0.500 0.167 0.662
Ti 0.997 0.337 0.333
Ti 0.497 0.838 0.331
Si 0.262 0.209 0.972
Si 0.504 0.475 0.055
Si 0.763 0.348 0.691
Ge 0.005 0.691 0.624
Ge 0.739 0.800 0.984
Ge 0.237 0.953 0.678
Pb 0.252 0.585 0.333
Pb 0.749 0.086 0.332
O 0.171 0.392 0.896
O 0.378 0.200 0.838
O 0.422 0.427 0.971
O 0.149 0.110 0.991
O 0.106 0.287 0.204
O 0.356 0.101 0.125
O 0.607 0.660 0.459
O 0.857 0.392 0.538
O 0.913 0.552 0.700
O 0.651 0.266 0.672
O 0.669 0.454 0.766
O 0.878 0.205 0.825
O 0.113 0.782 0.160
O 0.383 0.530 0.164
O 0.370 0.747 0.292
O 0.126 0.431 0.368
O 0.131 0.636 0.503
O 0.392 0.390 0.506
O 0.618 0.955 0.834
O 0.847 0.705 0.888
O 0.852 0.896 0.004
O 0.590 0.605 0.976
O 0.628 0.779 0.140
O 0.882 0.520 0.209
O 0.126 0.091 0.523
O 0.380 0.897 0.455
O 0.350 0.071 0.659
O 0.099 0.756 0.696
O 0.118 0.960 0.830
O 0.348 0.765 0.775
O 0.621 0.310 0.166
O 0.888 0.066 0.157
O 0.868 0.209 0.369
O 0.624 0.969 0.293
O 0.611 0.109 0.505
O 0.875 0.864 0.502
Ba has 9 to 11 O at 2.64–3.17 Å; Zr has 6 O at 2.04–2.13 Å; Ti has 4 O at 1.75–2.00 Å; Si has 4 O at 1.60–1.67 Å; Ge has 4 O at 1.72–1.82 Å; Pb has 6 O at 2.13–2.20 Å.

The relaxation of S3 on the coarser k-mesh, printed by the script:
step   energy/eV  volume/Å³  force/(eV/Å)  pressure/GPa  cycles
   1  -967.97523    855.254        0.4469         1.742      11
   2  -968.07378     862.56        0.0576         0.086      13
   3  -968.07226    864.685         0.037         0.139      13
   4  -968.07412    865.193          0.02        -0.147      36
   5  -968.07542    863.988        0.0058        -0.088      15

VASP's OSZICAR for S3, on the final 3×3×3 k-mesh:
       N       E                     dE             d eps       ncg     rms          rms(c)
DAV:   1    -0.968976472842E+03   -0.96898E+03   -0.19625E+01 14925   0.231E+01    0.872E+00
DAV:   2    -0.968549524968E+03    0.42695E+00   -0.44685E+00 15405   0.193E+01    0.590E+00
DAV:   3    -0.968086369490E+03    0.46316E+00   -0.67968E-01 15435   0.641E+00    0.330E+00
DAV:   4    -0.968149541491E+03   -0.63172E-01   -0.64722E-01 15585   0.395E+00    0.206E+00
DAV:   5    -0.968079603763E+03    0.69938E-01   -0.11985E-01 15120   0.229E+00    0.741E-01
DAV:   6    -0.968077050634E+03    0.25531E-02   -0.51226E-02 15855   0.688E-01    0.344E-01
DAV:   7    -0.968076651829E+03    0.39881E-03   -0.51035E-03 15525   0.415E-01    0.167E-01
DAV:   8    -0.968076804633E+03   -0.15280E-03   -0.11346E-03 15090   0.200E-01    0.111E-01
DAV:   9    -0.968076618724E+03    0.18591E-03   -0.24664E-04 13035   0.115E-01    0.504E-02
DAV:  10    -0.968076601824E+03    0.16899E-04   -0.29699E-04 11175   0.633E-02    0.148E-02
DAV:  11    -0.968076599787E+03    0.20369E-05   -0.18494E-05  7770   0.317E-02
   1 F= -.96807660E+03 E0= -.96807660E+03  d E =-.851190E-30

S5, as DFT relaxed it:
C2; a 10.192, b 17.882, c 10.026, α 90.0, β 108.8, γ 90.0
Ba 4c 0.103 0.506 0.869
Ba 4c 0.349 0.502 0.613
Ba 4c 0.095 0.662 0.374
Ba 4c 0.350 0.665 0.110
Ba 4c 0.135 0.831 0.863
Ba 4c 0.364 0.830 0.636
Zr 2a 0.000 0.998 0.000
Zr 2b 0.500 0.668 0.500
Ti 2a 0.500 0.834 0.000
Ti 2b 0.000 0.836 0.500
Si 2b 0.500 0.972 0.500
Si 4c 0.309 0.655 0.763
Ge 4c 0.292 0.509 0.261
Ge 2a 0.000 0.687 0.000
Pb 4c 0.251 0.833 0.251
O 4c 0.147 0.557 0.155
O 4c 0.372 0.583 0.384
O 4c 0.089 0.514 0.415
O 4c 0.395 0.500 0.146
O 4c 0.619 0.897 0.113
O 4c 0.845 0.930 0.370
O 4c 0.117 0.772 0.611
O 4c 0.344 0.731 0.860
O 4c 0.100 0.652 0.905
O 4c 0.404 0.665 0.656
O 4c 0.166 0.618 0.665
O 4c 0.381 0.587 0.878
O 4c 0.143 0.921 0.112
O 4c 0.390 0.918 0.381
O 4c 0.110 0.853 0.369
O 4c 0.390 0.815 0.127
O 4c 0.115 0.749 0.127
O 4c 0.360 0.748 0.392
Ba has 10 or 11 O at 2.64–3.18 Å; Zr has 6 O at 2.06–2.13 Å; Ti has 4 O at 1.76–2.00 Å; Si has 4 O at 1.61–1.68 Å; Ge has 4 O at 1.72–1.81 Å; Pb has 6 O at 2.14–2.19 Å.

The relaxation of S5 on the coarser k-mesh, printed by the script:
step   energy/eV  volume/Å³  force/(eV/Å)  pressure/GPa  cycles
   1  -967.91539    855.947        0.4485         1.732      11
   2  -968.01122    863.005        0.0585         0.042      13
   3  -968.00905    865.864        0.0473        -0.026      18
   4  -968.01509    865.137          0.02          0.13      24
   5  -967.95951    871.841        0.1074        -0.511      12
   6  -968.01351    866.144        0.0195        -0.158      11
   7  -968.01466    865.129        0.0078        -0.079      14

VASP's OSZICAR for S5, on the final 3×3×3 k-mesh:
       N       E                     dE             d eps       ncg     rms          rms(c)
DAV:   1    -0.968244246584E+03   -0.96824E+03   -0.15701E+01 10510   0.183E+01    0.523E+00
DAV:   2    -0.968074336727E+03    0.16991E+00   -0.14140E+00 11640   0.861E+00    0.391E+00
DAV:   3    -0.968023945990E+03    0.50391E-01   -0.21505E-01 11530   0.342E+00    0.255E+00
DAV:   4    -0.968020232203E+03    0.37138E-02   -0.15005E-01 10350   0.141E+00    0.631E-01
DAV:   5    -0.968015775394E+03    0.44568E-02   -0.48740E-02 11310   0.114E+00    0.287E-01
DAV:   6    -0.968015846919E+03   -0.71525E-04   -0.51351E-03 10730   0.337E-01    0.155E-01
DAV:   7    -0.968015835673E+03    0.11246E-04   -0.44156E-04 11070   0.125E-01    0.105E-01
DAV:   8    -0.968015849792E+03   -0.14119E-04   -0.97522E-05  7300   0.710E-02
   1 F= -.96801585E+03 E0= -.96801585E+03  d E =-.396894E-44

S12, as DFT relaxed it:
P1; a 10.120, b 10.131, c 10.168, α 71.7, β 61.4, γ 80.6
Ba 0.996 0.595 0.151
Ba 0.997 0.851 0.361
Ba 0.696 0.127 0.276
Ba 0.686 0.394 0.500
Ba 0.320 0.588 0.470
Ba 0.341 0.874 0.705
Ba 0.995 0.138 0.657
Ba 0.007 0.347 0.906
Ba 0.673 0.638 0.756
Ba 0.686 0.884 0.050
Ba 0.315 0.133 0.954
Ba 0.295 0.375 0.238
Zr 0.009 0.745 0.744
Zr 0.324 0.001 0.341
Ti 0.679 0.003 0.675
Ti 0.333 0.507 0.838
Si 0.970 0.493 0.564
Si 0.986 0.190 0.320
Si 0.035 0.949 0.984
Ge 0.620 0.757 0.434
Ge 0.384 0.232 0.560
Ge 0.678 0.523 0.107
Pb 0.637 0.269 0.923
Pb 0.360 0.752 0.071
O 0.826 0.114 0.469
O 0.788 0.412 0.185
O 0.981 0.343 0.338
O 0.000 0.159 0.169
O 0.128 0.108 0.351
O 0.211 0.387 0.004
O 0.492 0.634 0.603
O 0.508 0.891 0.366
O 0.688 0.852 0.508
O 0.709 0.666 0.295
O 0.889 0.582 0.459
O 0.886 0.921 0.148
O 0.107 0.096 0.863
O 0.121 0.398 0.519
O 0.306 0.330 0.698
O 0.305 0.123 0.506
O 0.510 0.105 0.619
O 0.486 0.354 0.385
O 0.822 0.639 0.943
O 0.837 0.881 0.693
O 0.010 0.868 0.876
O 0.999 0.613 0.629
O 0.173 0.611 0.790
O 0.178 0.857 0.545
O 0.458 0.151 0.146
O 0.513 0.385 0.810
O 0.606 0.436 0.028
O 0.668 0.112 0.785
O 0.795 0.150 0.974
O 0.839 0.387 0.714
O 0.196 0.634 0.263
O 0.175 0.868 0.019
O 0.333 0.903 0.194
O 0.363 0.622 0.926
O 0.526 0.644 0.163
O 0.521 0.872 0.852
Ba has 7 to 12 O at 2.60–3.21 Å; Zr has 6 O at 2.00–2.30 Å; Ti has 5 O at 1.75–2.24 Å, not counting any longer bonds; Si has 4 O at 1.60–1.68 Å; Ge has 4 O at 1.73–1.82 Å; Pb has 6 O at 2.01–2.33 Å.

The relaxation of S12 on the coarser k-mesh, printed by the script:
step   energy/eV  volume/Å³  force/(eV/Å)  pressure/GPa  cycles
   1  -967.75392    859.307        0.5171          1.67       9
   2  -967.83615    866.819        0.0452        -0.006      17
   3  -967.83704    867.577        0.0459          0.37      14
   4  -967.83684    868.883        0.0357          -0.1      14

VASP's OSZICAR for S12, on the final 3×3×3 k-mesh:
       N       E                     dE             d eps       ncg     rms          rms(c)
DAV:   1    -0.967908245381E+03   -0.96791E+03   -0.15726E+01 13065   0.180E+01    0.466E+00
DAV:   2    -0.967868526421E+03    0.39719E-01   -0.11662E+00 16050   0.628E+00    0.365E+00
DAV:   3    -0.967839330085E+03    0.29196E-01   -0.24446E-01 15420   0.254E+00    0.172E+00
DAV:   4    -0.967837141026E+03    0.21891E-02   -0.57112E-02 15900   0.137E+00    0.502E-01
DAV:   5    -0.967834985378E+03    0.21556E-02   -0.16387E-02 15480   0.727E-01    0.264E-01
DAV:   6    -0.967835016398E+03   -0.31020E-04   -0.18136E-03 16380   0.240E-01    0.178E-01
DAV:   7    -0.967835064882E+03   -0.48484E-04   -0.51343E-04 15285   0.101E-01    0.638E-02
DAV:   8    -0.967835065596E+03   -0.71350E-06   -0.95129E-05 10455   0.724E-02
   1 F= -.96783507E+03 E0= -.96783507E+03  d E =-.506022E-25

S59, as DFT relaxed it:
P1; a 10.044, b 10.107, c 10.163, α 60.8, β 70.4, γ 79.8
Ba 0.130 0.017 0.586
Ba 0.381 0.011 0.837
Ba 0.626 0.321 0.444
Ba 0.879 0.335 0.692
Ba 0.128 0.673 0.304
Ba 0.363 0.670 0.530
Ba 0.616 0.008 0.151
Ba 0.873 0.014 0.387
Ba 0.108 0.332 0.984
Ba 0.366 0.315 0.242
Ba 0.633 0.665 0.794
Ba 0.868 0.672 0.034
Zr 0.993 0.003 0.006
Zr 0.501 0.341 0.823
Ti 0.994 0.667 0.673
Ti 0.755 0.670 0.422
Si 0.507 0.937 0.526
Si 0.990 0.399 0.308
Si 0.263 0.025 0.177
Ge 0.742 0.013 0.782
Ge 0.235 0.326 0.629
Ge 0.743 0.338 0.055
Pb 0.503 0.675 0.163
Pb 0.244 0.669 0.914
O 0.848 0.111 0.591
O 0.618 0.168 0.781
O 0.590 0.015 0.582
O 0.849 0.999 0.900
O 0.873 0.796 0.729
O 0.625 0.859 0.920
O 0.374 0.515 0.369
O 0.119 0.484 0.610
O 0.080 0.317 0.434
O 0.355 0.348 0.715
O 0.331 0.210 0.547
O 0.113 0.180 0.799
O 0.879 0.831 0.226
O 0.628 0.826 0.466
O 0.637 0.693 0.277
O 0.862 0.650 0.551
O 0.870 0.510 0.370
O 0.620 0.508 0.612
O 0.377 0.154 0.027
O 0.175 0.107 0.282
O 0.147 0.997 0.108
O 0.419 0.017 0.401
O 0.358 0.867 0.229
O 0.101 0.798 0.492
O 0.873 0.474 0.894
O 0.641 0.510 0.099
O 0.636 0.333 0.943
O 0.908 0.320 0.255
O 0.875 0.172 0.049
O 0.652 0.211 0.249
O 0.391 0.822 0.691
O 0.115 0.852 0.926
O 0.121 0.636 0.795
O 0.365 0.704 0.032
O 0.373 0.485 0.904
O 0.104 0.514 0.142
Ba has 9 to 12 O at 2.62–3.19 Å; Zr has 6 O at 2.04–2.16 Å; Ti has 5 or 6 O at 1.76–2.25 Å, not counting any longer bonds; Si has 4 O at 1.60–1.68 Å; Ge has 4 or 5 O at 1.73–2.02 Å; Pb has 6 O at 2.08–2.44 Å.

The relaxation of S59 on the coarser k-mesh, printed by the script:
step   energy/eV  volume/Å³  force/(eV/Å)  pressure/GPa  cycles
   1  -967.68736    841.297        0.4885         1.823       9
   2  -967.79412    846.087         0.103          0.11      13
   3  -967.78964      849.6        0.0687        -0.304      16
   4  -967.79847     847.58         0.019         0.132      15
   5  -967.78052    850.036        0.0572        -0.257      17
   6  -967.79697    848.338        0.0222         0.087      20
   7  -967.72964    852.045        0.1464        -0.341      18
   8  -967.79324     849.31        0.0223        -0.159      13
   9   -967.7956    848.522        0.0159         -0.13      14
  10  -967.79637    848.229        0.0142        -0.094      19

VASP's OSZICAR for S59, on the final 3×3×3 k-mesh:
       N       E                     dE             d eps       ncg     rms          rms(c)
DAV:   1    -0.968134674570E+03   -0.96813E+03   -0.16539E+01 14025   0.180E+01    0.548E+00
DAV:   2    -0.967858595207E+03    0.27608E+00   -0.16254E+00 15795   0.932E+00    0.359E+00
DAV:   3    -0.967805999774E+03    0.52595E-01   -0.27483E-01 15885   0.362E+00    0.232E+00
DAV:   4    -0.967797417909E+03    0.85819E-02   -0.89677E-02 15045   0.135E+00    0.700E-01
DAV:   5    -0.967796765241E+03    0.65267E-03   -0.24664E-02 15945   0.837E-01    0.269E-01
DAV:   6    -0.967796716347E+03    0.48894E-04   -0.23890E-03 15180   0.255E-01    0.141E-01
DAV:   7    -0.967796704037E+03    0.12310E-04   -0.79083E-04 15525   0.139E-01    0.662E-02
DAV:   8    -0.967796707509E+03   -0.34722E-05   -0.99325E-05  9975   0.667E-02
   1 F= -.96779671E+03 E0= -.96779671E+03  d E =-.624913E-35

S153, as DFT relaxed it:
P1; a 9.998, b 10.018, c 10.376, α 99.7, β 102.3, γ 119.2
Ba 0.607 0.609 0.860
Ba 0.909 0.864 0.622
Ba 0.299 0.946 0.849
Ba 0.523 0.202 0.651
Ba 0.933 0.296 0.892
Ba 0.237 0.571 0.646
Ba 0.141 0.144 0.384
Ba 0.364 0.375 0.132
Ba 0.804 0.462 0.401
Ba 0.030 0.709 0.092
Ba 0.468 0.792 0.375
Ba 0.689 0.020 0.101
Zr 0.742 0.742 0.239
Zr 0.414 0.081 0.247
Ti 0.989 0.992 0.997
Ti 0.518 0.497 0.505
Si 0.210 0.260 0.802
Si 0.629 0.901 0.712
Si 0.155 0.831 0.434
Ge 0.669 0.338 0.047
Ge 0.914 0.561 0.745
Ge 0.320 0.667 0.006
Pb 0.851 0.168 0.510
Pb 0.093 0.430 0.259
O 0.396 0.401 0.602
O 0.098 0.136 0.878
O 0.373 0.257 0.827
O 0.087 0.204 0.641
O 0.261 0.443 0.885
O 0.203 0.954 0.581
O 0.027 0.679 0.653
O 0.802 0.486 0.856
O 0.118 0.620 0.884
O 0.715 0.535 0.617
O 0.953 0.819 0.877
O 0.867 0.361 0.645
O 0.739 0.029 0.637
O 0.434 0.761 0.901
O 0.758 0.956 0.868
O 0.464 0.898 0.682
O 0.626 0.187 0.907
O 0.583 0.722 0.623
O 0.863 0.872 0.105
O 0.646 0.623 0.368
O 0.968 0.771 0.342
O 0.521 0.700 0.131
O 0.815 0.960 0.373
O 0.674 0.519 0.088
O 0.543 0.223 0.137
O 0.279 0.942 0.358
O 0.624 0.116 0.374
O 0.194 0.048 0.121
O 0.460 0.294 0.376
O 0.366 0.869 0.118
O 0.207 0.558 0.121
O 0.988 0.318 0.403
O 0.322 0.482 0.371
O 0.875 0.414 0.151
O 0.160 0.667 0.415
O 0.021 0.203 0.123
Ba has 9 to 12 O at 2.63–3.23 Å; Zr has 6 O at 2.02–2.21 Å; Ti has 6 O at 1.77–2.25 Å; Si has 4 O at 1.60–1.67 Å; Ge has 4 to 6 O at 1.72–2.10 Å; Pb has 6 O at 2.09–2.32 Å.

The relaxation of S153 on the coarser k-mesh, printed by the script:
step   energy/eV  volume/Å³  force/(eV/Å)  pressure/GPa  cycles
   1  -967.58548    831.365         0.479         1.935       9
   2  -967.69275    839.415        0.0835         0.022      13
   3  -967.69274    840.484        0.0726         0.447      13
   4  -967.69323     841.47        0.0329        -0.255      17
   5  -967.69459    839.977        0.0078         -0.02      14

VASP's OSZICAR for S153, on the final 3×3×3 k-mesh:
       N       E                     dE             d eps       ncg     rms          rms(c)
DAV:   1    -0.967942582718E+03   -0.96794E+03   -0.16472E+01 14220   0.183E+01    0.521E+00
DAV:   2    -0.967745554455E+03    0.19703E+00   -0.14088E+00 15885   0.839E+00    0.356E+00
DAV:   3    -0.967705413227E+03    0.40141E-01   -0.25334E-01 15660   0.333E+00    0.221E+00
DAV:   4    -0.967697230217E+03    0.81830E-02   -0.85755E-02 15345   0.145E+00    0.651E-01
DAV:   5    -0.967696412323E+03    0.81789E-03   -0.22014E-02 15855   0.800E-01    0.243E-01
DAV:   6    -0.967696356545E+03    0.55778E-04   -0.21289E-03 15930   0.267E-01    0.109E-01
DAV:   7    -0.967696378496E+03   -0.21951E-04   -0.61892E-04 15330   0.128E-01    0.602E-02
DAV:   8    -0.967696379345E+03   -0.84875E-06   -0.71528E-05  9270   0.620E-02
   1 F= -.96769638E+03 E0= -.96769638E+03  d E =-.284091E-15

S1661, as DFT relaxed it:
P1; a 8.895, b 10.153, c 11.386, α 108.5, β 90.7, γ 114.9
Ba 0.451 0.592 0.348
Ba 0.045 0.887 0.160
Ba 0.234 0.248 0.001
Ba 0.577 0.938 0.181
Ba 0.724 0.243 0.996
Ba 0.430 0.617 0.821
Ba 0.563 0.931 0.662
Ba 0.880 0.565 0.837
Ba 0.116 0.940 0.670
Ba 0.705 0.245 0.500
Ba 0.860 0.544 0.317
Ba 0.300 0.264 0.498
Zr 0.166 0.582 0.098
Zr 0.001 0.240 0.249
Ti 0.831 0.925 0.906
Ti 0.855 0.933 0.421
Si 0.422 0.205 0.207
Si 0.247 0.867 0.410
Si 0.750 0.643 0.587
Ge 0.631 0.615 0.074
Ge 0.475 0.291 0.790
Ge 0.263 0.885 0.929
Pb 0.152 0.582 0.584
Pb 0.001 0.253 0.748
O 0.740 0.746 0.996
O 0.244 0.215 0.235
O 0.425 0.599 0.082
O 0.612 0.480 0.486
O 0.731 0.703 0.231
O 0.251 0.751 0.001
O 0.134 0.437 0.198
O 0.284 0.792 0.269
O 0.390 0.067 0.059
O 0.069 0.890 0.910
O 0.945 0.578 0.096
O 0.212 0.734 0.475
O 0.095 0.469 0.716
O 0.635 0.931 0.909
O 0.760 0.235 0.741
O 0.942 0.076 0.062
O 0.077 0.393 0.940
O 0.574 0.383 0.691
O 0.432 0.121 0.816
O 0.589 0.431 0.952
O 0.738 0.724 0.733
O 0.392 0.602 0.583
O 0.271 0.282 0.765
O 0.543 0.364 0.188
O 0.464 0.140 0.307
O 0.920 0.610 0.602
O 0.070 0.880 0.391
O 0.295 0.810 0.774
O 0.382 0.030 0.514
O 0.912 0.043 0.310
O 0.795 0.770 0.515
O 0.987 0.098 0.564
O 0.045 0.370 0.434
O 0.783 0.235 0.222
O 0.651 0.921 0.426
O 0.932 0.053 0.815
Ba has 7 to 12 O at 2.59–3.25 Å; Zr has 6 O at 1.94–2.29 Å; Ti has 5 O at 1.77–2.23 Å, not counting any longer bonds; Si has 4 O at 1.59–1.74 Å; Ge has 4 O at 1.71–1.88 Å; Pb has 6 O at 2.05–2.43 Å.

The relaxation of S1661 on the coarser k-mesh, printed by the script:
step   energy/eV  volume/Å³  force/(eV/Å)  pressure/GPa  cycles
   1  -966.25428    864.224        0.4304         1.658      13
   2  -966.25428    864.224        0.4304         1.658      13
   3  -966.23782    877.242        0.4217         0.645      24
   4  -966.34071    870.642        0.0733        -0.197      12
   5  -966.34436    871.185        0.0802         0.063      16
   6  -966.34623    871.091        0.0331         0.033      22

VASP's OSZICAR for S1661, on the final 3×3×2 k-mesh:
       N       E                     dE             d eps       ncg     rms          rms(c)
DAV:   1    -0.967869831578E+03   -0.96787E+03   -0.21345E+01 10650   0.247E+01    0.103E+01
DAV:   2    -0.967297916124E+03    0.57192E+00   -0.75919E+00 11550   0.276E+01    0.752E+00
DAV:   3    -0.966393071153E+03    0.90484E+00   -0.11706E+00 10575   0.789E+00    0.412E+00
DAV:   4    -0.966540659607E+03   -0.14759E+00   -0.13702E+00 11325   0.650E+00    0.335E+00
DAV:   5    -0.966357006668E+03    0.18365E+00   -0.27425E-01 10620   0.364E+00    0.113E+00
DAV:   6    -0.966347919866E+03    0.90868E-02   -0.15148E-01 11085   0.134E+00    0.343E-01
DAV:   7    -0.966348832119E+03   -0.91225E-03   -0.15715E-02 11100   0.603E-01    0.334E-01
DAV:   8    -0.966347711963E+03    0.11202E-02   -0.18603E-03 10965   0.259E-01    0.193E-01
DAV:   9    -0.966347376623E+03    0.33534E-03   -0.27780E-03 10485   0.217E-01    0.626E-02
DAV:  10    -0.966347361931E+03    0.14692E-04   -0.27478E-04  9075   0.831E-02    0.404E-02
DAV:  11    -0.966347351033E+03    0.10899E-04   -0.13508E-04  8340   0.547E-02
   1 F= -.96634735E+03 E0= -.96634735E+03  d E =-.738941E-36

S1835, as DFT relaxed it:
P1; a 10.053, b 10.132, c 10.204, α 74.0, β 64.0, γ 78.0
Ba 0.838 0.151 0.973
Ba 0.513 0.369 0.848
Ba 0.154 0.109 0.310
Ba 0.810 0.366 0.271
Ba 0.477 0.100 0.623
Ba 0.116 0.376 0.554
Ba 0.771 0.592 0.505
Ba 0.459 0.847 0.425
Ba 0.184 0.644 0.765
Ba 0.832 0.849 0.713
Ba 0.485 0.626 0.183
Ba 0.175 0.890 0.042
Zr 0.513 0.999 0.987
Zr 0.842 0.764 0.084
Ti 0.179 0.257 0.911
Ti 0.816 0.990 0.342
Si 0.439 0.443 0.533
Si 0.831 0.176 0.622
Si 0.508 0.706 0.826
Ge 0.806 0.506 0.907
Ge 0.103 0.752 0.424
Ge 0.116 0.010 0.722
Pb 0.180 0.511 0.148
Pb 0.494 0.243 0.249
O 0.203 0.405 0.971
O 0.688 0.402 0.070
O 0.039 0.175 0.081
O 0.546 0.149 0.065
O 0.964 0.396 0.832
O 0.689 0.146 0.291
O 0.458 0.379 0.393
O 0.033 0.391 0.330
O 0.342 0.120 0.425
O 0.837 0.138 0.473
O 0.381 0.402 0.144
O 0.003 0.097 0.618
O 0.826 0.327 0.647
O 0.310 0.369 0.689
O 0.693 0.100 0.766
O 0.139 0.148 0.785
O 0.595 0.402 0.551
O 0.349 0.140 0.911
O 0.167 0.840 0.507
O 0.692 0.891 0.497
O 0.979 0.642 0.573
O 0.499 0.672 0.685
O 0.004 0.900 0.343
O 0.671 0.605 0.827
O 0.521 0.861 0.835
O 0.984 0.905 0.869
O 0.364 0.652 0.974
O 0.871 0.640 0.932
O 0.284 0.908 0.688
O 0.050 0.672 0.071
O 0.846 0.917 0.182
O 0.356 0.913 0.165
O 0.715 0.645 0.262
O 0.197 0.656 0.283
O 0.673 0.863 0.021
O 0.380 0.603 0.491
Ba has 7 to 11 O at 2.58–3.29 Å; Zr has 6 O at 1.93–2.32 Å; Ti has 4 or 5 O at 1.73–2.18 Å, not counting any longer bonds; Si has 4 O at 1.60–1.74 Å; Ge has 4 O at 1.73–1.86 Å; Pb has 5 or 6 O at 2.06–2.35 Å.

The relaxation of S1835 on the coarser k-mesh, printed by the script:
step   energy/eV  volume/Å³  force/(eV/Å)  pressure/GPa  cycles
   1  -966.04398    890.433        0.4205         1.539      12
   2  -966.02394    906.153        0.4062         0.444      18
   3  -966.13271    894.706         0.086        -0.027      13
   4   -966.1377    894.112        0.0642        -0.074      18
   5   -966.1377    894.112        0.0722        -0.021       9
   6   -966.0961    879.642        0.0997         0.804      11
   7  -966.13941    893.826        0.0259        -0.046      19

VASP's OSZICAR for S1835, on the final 3×3×3 k-mesh:
       N       E                     dE             d eps       ncg     rms          rms(c)
DAV:   1    -0.966421243759E+03   -0.96642E+03   -0.16114E+01 14370   0.187E+01    0.542E+00
DAV:   2    -0.966192330583E+03    0.22891E+00   -0.14630E+00 15840   0.889E+00    0.355E+00
DAV:   3    -0.966150635159E+03    0.41695E-01   -0.26856E-01 15600   0.343E+00    0.223E+00
DAV:   4    -0.966140613847E+03    0.10021E-01   -0.77686E-02 15300   0.142E+00    0.693E-01
DAV:   5    -0.966140373197E+03    0.24065E-03   -0.18164E-02 16125   0.738E-01    0.244E-01
DAV:   6    -0.966140424338E+03   -0.51141E-04   -0.20427E-03 15615   0.235E-01    0.136E-01
DAV:   7    -0.966140450730E+03   -0.26393E-04   -0.44001E-04 14685   0.129E-01    0.679E-02
DAV:   8    -0.966140466207E+03   -0.15477E-04   -0.10641E-04 10530   0.681E-02
   1 F= -.96614047E+03 E0= -.96614047E+03  d E =-.281145E-42

S2090, as DFT relaxed it:
P1; a 10.253, b 10.262, c 10.299, α 119.2, β 99.6, γ 97.1
Ba 0.600 0.064 0.241
Ba 0.844 0.456 0.292
Ba 0.121 0.192 0.017
Ba 0.381 0.645 0.181
Ba 0.610 0.405 0.857
Ba 0.877 0.804 0.964
Ba 0.377 0.985 0.814
Ba 0.610 0.697 0.538
Ba 0.835 0.095 0.603
Ba 0.017 0.802 0.668
Ba 0.126 0.867 0.372
Ba 0.380 0.325 0.465
Zr 0.987 0.166 0.329
Zr 0.742 0.095 0.925
Ti 0.209 0.237 0.717
Ti 0.211 0.622 0.847
Si 0.891 0.461 0.632
Si 0.537 0.723 0.866
Si 0.184 0.518 0.352
Ge 0.513 0.343 0.145
Ge 0.485 0.053 0.567
Ge 0.244 0.968 0.120
Pb 0.986 0.471 0.978
Pb 0.746 0.751 0.242
O 0.865 0.297 0.469
O 0.853 0.132 0.134
O 0.593 0.194 0.040
O 0.820 0.583 0.611
O 0.868 0.973 0.294
O 0.616 0.516 0.162
O 0.573 0.385 0.333
O 0.364 0.319 0.016
O 0.066 0.293 0.826
O 0.133 0.492 0.177
O 0.349 0.126 0.137
O 0.144 0.649 0.011
O 0.888 0.649 0.110
O 0.847 0.438 0.767
O 0.541 0.569 0.714
O 0.618 0.725 0.019
O 0.837 0.309 0.979
O 0.618 0.874 0.870
O 0.384 0.752 0.878
O 0.346 0.539 0.391
O 0.123 0.656 0.461
O 0.163 0.848 0.921
O 0.290 0.464 0.817
O 0.162 0.053 0.705
O 0.867 0.983 0.812
O 0.860 0.768 0.438
O 0.611 0.861 0.359
O 0.611 0.068 0.724
O 0.058 0.536 0.687
O 0.578 0.171 0.520
O 0.384 0.190 0.669
O 0.337 0.921 0.241
O 0.099 0.024 0.191
O 0.121 0.186 0.523
O 0.381 0.873 0.494
O 0.111 0.355 0.337
Ba has 7 to 10 O at 2.46–3.24 Å; Zr has 6 O at 1.97–2.20 Å; Ti has 5 O at 1.81–2.21 Å, not counting any longer bonds; Si has 4 O at 1.60–1.67 Å; Ge has 4 O at 1.72–1.86 Å; Pb has 6 O at 2.05–2.32 Å.

The relaxation of S2090 on the coarser k-mesh, printed by the script:
step   energy/eV  volume/Å³  force/(eV/Å)  pressure/GPa  cycles
   1  -965.99142    900.742        0.4041         1.515      10
   2  -965.94298    918.867        0.3939        -0.013      16
   3   -966.0753    907.126        0.1029        -0.209      13
   4  -966.07776    906.116        0.1762        -0.185      21
   5  -966.08627    905.671          0.04         0.009      29
   6  -966.08759    905.409        0.0258        -0.045      14

VASP's OSZICAR for S2090, on the final 3×3×3 k-mesh:
       N       E                     dE             d eps       ncg     rms          rms(c)
DAV:   1    -0.966346625298E+03   -0.96635E+03   -0.15859E+01 13905   0.183E+01    0.530E+00
DAV:   2    -0.966138973855E+03    0.20765E+00   -0.14942E+00 16065   0.885E+00    0.360E+00
DAV:   3    -0.966096837980E+03    0.42136E-01   -0.23429E-01 15735   0.318E+00    0.226E+00
DAV:   4    -0.966089760698E+03    0.70773E-02   -0.84488E-02 14805   0.132E+00    0.578E-01
DAV:   5    -0.966088872441E+03    0.88826E-03   -0.21783E-02 16050   0.813E-01    0.270E-01
DAV:   6    -0.966089012672E+03   -0.14023E-03   -0.24983E-03 15360   0.221E-01    0.171E-01
DAV:   7    -0.966089022896E+03   -0.10224E-04   -0.53774E-04 15480   0.137E-01    0.887E-02
DAV:   8    -0.966089059152E+03   -0.36256E-04   -0.13127E-04 11250   0.567E-02    0.351E-02
DAV:   9    -0.966089052613E+03    0.65391E-05   -0.20318E-05  7350   0.481E-02
   1 F= -.96608905E+03 E0= -.96608905E+03  d E =-.267189-132
